# A comparison of methods: Fe3Si4Se12F (part 2 of 2)

The nominal charges in Fe3Si4Se12F are Fe +3, Si +4, Se -2 and F -1.

VASP's OUTCAR for polymorph S40, relaxed in r2SCAN+D4
  FREE ENERGIE OF THE ION-ELECTRON SYSTEM (eV)
  ---------------------------------------------------
  free  energy   TOTEN  =      -540.54475239 eV
  energy  without entropy=     -540.51162259  energy(sigma->0) =     -540.52818749
  Edisp (eV):   -4.51515
  in kB      -4.42086    -4.45187    -4.00823    -0.00756    -0.48226    -0.00816
  external pressure =       -4.29 kB  Pullay stress =        0.00 kB
 VOLUME and BASIS-vectors are now :
 -----------------------------------------------------------------------------
  energy-cutoff  :      600.00
  volume of cell :      992.50
      direct lattice vectors                 reciprocal lattice vectors
     6.972615833 -0.001861157 -0.000488308     0.143411924 -0.020473475 -0.011553526
     1.740357265 12.191531879 -0.001301771     0.000019137  0.082017214 -0.039347276
     1.740013041  5.600322063 11.674406777     0.000006001  0.000008289  0.085652587
  length of vectors
     6.972616099 12.315124630 13.064571412     0.145325934  0.090967202  0.085652587

VASP's OUTCAR for polymorph S40, relaxed in r2SCAN+rVV10
  FREE ENERGIE OF THE ION-ELECTRON SYSTEM (eV)
  ---------------------------------------------------
  free  energy   TOTEN  =      -528.03680659 eV
  energy  without entropy=     -528.00426909  energy(sigma->0) =     -528.02053784
  in kB      -3.99023    -3.83666    -3.58108     0.03778    -0.46696     0.03001
  external pressure =       -3.80 kB  Pullay stress =        0.00 kB
 VOLUME and BASIS-vectors are now :
 -----------------------------------------------------------------------------
  energy-cutoff  :      600.00
  volume of cell :      976.12
      direct lattice vectors                 reciprocal lattice vectors
     6.969142990 -0.004325362 -0.008696561     0.143461941 -0.020587939 -0.011978604
     1.740574508 12.135027133 -0.010769638     0.000001599  0.082370628 -0.039687092
     1.760682020  5.557590672 11.534859929     0.000108163  0.000061384  0.086647642
  length of vectors
     6.969149758 12.259225063 12.924388142     0.145425852  0.091432957  0.086647731

VASP's OUTCAR for polymorph S76, relaxed in r2SCAN+D3(BJ)
  FREE ENERGIE OF THE ION-ELECTRON SYSTEM (eV)
  ---------------------------------------------------
  free  energy   TOTEN  =      -541.48289914 eV
  energy  without entropy=     -541.43392603  energy(sigma->0) =     -541.45841259
 Edisp (eV)   -5.55933
  in kB      -4.50146    -4.23460    -4.59741    -0.03134     0.17959    -0.01480
  external pressure =       -4.44 kB  Pullay stress =        0.00 kB
 VOLUME and BASIS-vectors are now :
 -----------------------------------------------------------------------------
  energy-cutoff  :      600.00
  volume of cell :      977.33
      direct lattice vectors                 reciprocal lattice vectors
     3.505855839  0.000974817 -0.000760905     0.285236165 -0.003639486 -0.008767897
     0.156949571 12.324304210 -0.009858431    -0.000025482  0.081130034 -0.013469008
     0.743124891  3.754983031 22.616584624     0.000009585  0.000035242  0.044209175
  length of vectors
     3.505856057 12.325307485 22.938222080     0.285394099  0.082240484  0.044209190

VASP's OUTCAR for polymorph S76, relaxed in r2SCAN+D4
  FREE ENERGIE OF THE ION-ELECTRON SYSTEM (eV)
  ---------------------------------------------------
  free  energy   TOTEN  =      -540.61847541 eV
  energy  without entropy=     -540.57005059  energy(sigma->0) =     -540.59426300
  Edisp (eV):   -4.63953
  in kB      -4.44129    -4.28004    -4.68967    -0.03294     0.21256    -0.01112
  external pressure =       -4.47 kB  Pullay stress =        0.00 kB
 VOLUME and BASIS-vectors are now :
 -----------------------------------------------------------------------------
  energy-cutoff  :      600.00
  volume of cell :      986.90
      direct lattice vectors                 reciprocal lattice vectors
     3.507272842  0.001044385 -0.001160359     0.285120017 -0.003627036 -0.008700737
     0.157256566 12.389789915 -0.011633430    -0.000028465  0.080699395 -0.013403578
     0.740928076  3.771827598 22.707601737     0.000014555  0.000041158  0.044030805
  length of vectors
     3.507273190 12.390793321 23.030649893     0.285275800  0.081804945  0.044030826

VASP's OUTCAR for polymorph S76, relaxed in r2SCAN+rVV10
  FREE ENERGIE OF THE ION-ELECTRON SYSTEM (eV)
  ---------------------------------------------------
  free  energy   TOTEN  =      -528.00369830 eV
  energy  without entropy=     -527.95389604  energy(sigma->0) =     -527.97879717
  in kB      -4.51688    -4.12913    -4.59423    -0.04821     0.22489    -0.04489
  external pressure =       -4.41 kB  Pullay stress =        0.00 kB
 VOLUME and BASIS-vectors are now :
 -----------------------------------------------------------------------------
  energy-cutoff  :      600.00
  volume of cell :      979.61
      direct lattice vectors                 reciprocal lattice vectors
     3.508306873  0.007538674  0.001033089     0.285046566 -0.002887933 -0.008766617
     0.127062282 12.352846958  0.062108166    -0.000170230  0.081020794 -0.013135816
     0.732956094  3.669426914 22.623270800    -0.000012549 -0.000222296  0.044238736
  length of vectors
     3.508315125 12.353656552 22.930641077     0.285195965  0.082078912  0.044239296

VASP's OUTCAR for polymorph S145, relaxed in r2SCAN+D3(BJ)
  FREE ENERGIE OF THE ION-ELECTRON SYSTEM (eV)
  ---------------------------------------------------
  free  energy   TOTEN  =      -270.48657308 eV
  energy  without entropy=     -270.48657308  energy(sigma->0) =     -270.48657308
 Edisp (eV)   -2.93094
  in kB      -3.89480    -4.02245    -3.70116     0.12765    -0.11671     0.00170
  external pressure =       -3.87 kB  Pullay stress =        0.00 kB
 VOLUME and BASIS-vectors are now :
 -----------------------------------------------------------------------------
  energy-cutoff  :      600.00
  volume of cell :      474.59
      direct lattice vectors                 reciprocal lattice vectors
     6.562640933 -0.003237485  0.003268634     0.152348237 -0.083662150 -0.023750302
     3.199057724  5.825988425 -0.001849061     0.000098045  0.171582318 -0.026904485
     3.002269657  1.944171296 12.409818439    -0.000040113  0.000047602  0.080583603
  length of vectors
     6.562642545  6.646511481 12.914992018     0.175423538  0.173678878  0.080583627

VASP's OUTCAR for polymorph S145, relaxed in r2SCAN+D4
  FREE ENERGIE OF THE ION-ELECTRON SYSTEM (eV)
  ---------------------------------------------------
  free  energy   TOTEN  =      -269.99530271 eV
  energy  without entropy=     -269.99530271  energy(sigma->0) =     -269.99530271
  Edisp (eV):   -2.41176
  in kB      -4.25662    -4.36163    -4.28070     0.09386    -0.01207    -0.05991
  external pressure =       -4.30 kB  Pullay stress =        0.00 kB
 VOLUME and BASIS-vectors are now :
 -----------------------------------------------------------------------------
  energy-cutoff  :      600.00
  volume of cell :      480.01
      direct lattice vectors                 reciprocal lattice vectors
     6.579892706  0.000866111  0.003172851     0.152000565 -0.083546276 -0.023653763
     3.211120141  5.843685731 -0.005331334    -0.000009676  0.171105887 -0.026642334
     3.011188613  1.943986294 12.483829895    -0.000038636  0.000094306  0.080098257
  length of vectors
     6.579893528  6.667832024 12.988161857     0.175053285  0.173167660  0.080098321

VASP's OUTCAR for polymorph S145, relaxed in r2SCAN+rVV10
  FREE ENERGIE OF THE ION-ELECTRON SYSTEM (eV)
  ---------------------------------------------------
  free  energy   TOTEN  =      -263.68627589 eV
  energy  without entropy=     -263.68627589  energy(sigma->0) =     -263.68627589
  in kB      -4.32517    -4.29501    -4.13396     0.07459    -0.30029     0.09807
  external pressure =       -4.25 kB  Pullay stress =        0.00 kB
 VOLUME and BASIS-vectors are now :
 -----------------------------------------------------------------------------
  energy-cutoff  :      600.00
  volume of cell :      477.66
      direct lattice vectors                 reciprocal lattice vectors
     6.574177813  0.011775252  0.037594302     0.152394123 -0.083000760 -0.023639467
     3.196725142  5.845302342  0.084502258    -0.000164298  0.171528741 -0.024994995
     2.927798554  1.821308182 12.479525234    -0.000457972 -0.000911430  0.080371715
  length of vectors
     6.574295849  6.662863628 12.947112340     0.175134004  0.173340375  0.080378187

VASP's OUTCAR for FeSe2, relaxed in r2SCAN+D3(BJ)
  FREE ENERGIE OF THE ION-ELECTRON SYSTEM (eV)
  ---------------------------------------------------
  free  energy   TOTEN  =       -91.58680501 eV
  energy  without entropy=      -91.58680501  energy(sigma->0) =      -91.58680501
 Edisp (eV)   -1.21599
  in kB     -12.96349   -14.42028   -15.39481     0.00000     0.00000     0.00000
  external pressure =      -14.26 kB  Pullay stress =        0.00 kB
 VOLUME and BASIS-vectors are now :
 -----------------------------------------------------------------------------
  energy-cutoff  :      600.00
  volume of cell :       97.08
      direct lattice vectors                 reciprocal lattice vectors
     0.000000000  0.000000000  3.565634394     0.000000000  0.000000000  0.280455002
     4.752814626  0.000000000  0.000000000     0.210401642  0.000000000  0.000000000
     0.000000000  5.728758769  0.000000000     0.000000000  0.174557882  0.000000000
  length of vectors
     3.565634394  4.752814626  5.728758769     0.280455002  0.210401642  0.174557882

VASP's OUTCAR for FeSe2, relaxed in r2SCAN+D4
  FREE ENERGIE OF THE ION-ELECTRON SYSTEM (eV)
  ---------------------------------------------------
  free  energy   TOTEN  =       -91.34392386 eV
  energy  without entropy=      -91.34392386  energy(sigma->0) =      -91.34392386
  Edisp (eV):   -0.96875
  in kB     -13.29675   -14.34875   -15.21840     0.00000     0.00000     0.00000
  external pressure =      -14.29 kB  Pullay stress =        0.00 kB
 VOLUME and BASIS-vectors are now :
 -----------------------------------------------------------------------------
  energy-cutoff  :      600.00
  volume of cell :       97.55
      direct lattice vectors                 reciprocal lattice vectors
     0.000000000  0.000000000  3.570910953     0.000000000  0.000000000  0.280040587
     4.761410519  0.000000000  0.000000000     0.210021798  0.000000000  0.000000000
     0.000000000  5.737348859  0.000000000     0.000000000  0.174296530  0.000000000
  length of vectors
     3.570910953  4.761410519  5.737348859     0.280040587  0.210021798  0.174296530

VASP's OUTCAR for FeSe2, relaxed in r2SCAN+rVV10
  FREE ENERGIE OF THE ION-ELECTRON SYSTEM (eV)
  ---------------------------------------------------
  free  energy   TOTEN  =       -89.12861522 eV
  energy  without entropy=      -89.12861522  energy(sigma->0) =      -89.12861522
  in kB     -12.36113   -13.18354   -14.19777     0.00000     0.00000     0.00000
  external pressure =      -13.25 kB  Pullay stress =        0.00 kB
 VOLUME and BASIS-vectors are now :
 -----------------------------------------------------------------------------
  energy-cutoff  :      600.00
  volume of cell :       97.71
      direct lattice vectors                 reciprocal lattice vectors
     0.000000000  0.000000000  3.571368590     0.000000000  0.000000000  0.280004703
     4.765258243  0.000000000  0.000000000     0.209852216  0.000000000  0.000000000
     0.000000000  5.741147850  0.000000000     0.000000000  0.174181196  0.000000000
  length of vectors
     3.571368590  4.765258243  5.741147850     0.280004703  0.209852216  0.174181196

VASP's OUTCAR for SiF4, relaxed in r2SCAN+D3(BJ)
  FREE ENERGIE OF THE ION-ELECTRON SYSTEM (eV)
  ---------------------------------------------------
  free  energy   TOTEN  =       -38.21469431 eV
  energy  without entropy=      -38.21469431  energy(sigma->0) =      -38.21469431
 Edisp (eV)   -0.16668
  in kB      -3.60396    -3.60396    -3.60396    -0.00000     0.00000    -0.00000
  external pressure =       -3.60 kB  Pullay stress =        0.00 kB
 VOLUME and BASIS-vectors are now :
 -----------------------------------------------------------------------------
  energy-cutoff  :      600.00
  volume of cell :       74.60
      direct lattice vectors                 reciprocal lattice vectors
    -2.651905954  2.651905954  2.651905954    -0.000000000  0.188543639  0.188543639
     2.651905954 -2.651905954  2.651905954     0.188543639  0.000000000  0.188543639
     2.651905954  2.651905954 -2.651905954     0.188543639  0.188543639  0.000000000
  length of vectors
     4.593235850  4.593235850  4.593235850     0.266640972  0.266640972  0.266640972

VASP's OUTCAR for SiF4, relaxed in r2SCAN+D4
  FREE ENERGIE OF THE ION-ELECTRON SYSTEM (eV)
  ---------------------------------------------------
  free  energy   TOTEN  =       -38.24564671 eV
  energy  without entropy=      -38.24564671  energy(sigma->0) =      -38.24564671
  Edisp (eV):   -0.19947
  in kB      -2.88680    -2.88680    -2.88680    -0.00000     0.00000    -0.00000
  external pressure =       -2.89 kB  Pullay stress =        0.00 kB
 VOLUME and BASIS-vectors are now :
 -----------------------------------------------------------------------------
  energy-cutoff  :      600.00
  volume of cell :       73.87
      direct lattice vectors                 reciprocal lattice vectors
    -2.643196037  2.643196037  2.643196037    -0.000000000  0.189164932  0.189164932
     2.643196037 -2.643196037  2.643196037     0.189164932  0.000000000  0.189164932
     2.643196037  2.643196037 -2.643196037     0.189164932  0.189164932  0.000000000
  length of vectors
     4.578149831  4.578149831  4.578149831     0.267519613  0.267519613  0.267519613

VASP's OUTCAR for SiF4, relaxed in r2SCAN+rVV10
  FREE ENERGIE OF THE ION-ELECTRON SYSTEM (eV)
  ---------------------------------------------------
  free  energy   TOTEN  =       -36.85588319 eV
  energy  without entropy=      -36.85588319  energy(sigma->0) =      -36.85588319
  in kB      -2.17401    -2.17401    -2.17401    -0.00000    -0.00000    -0.00000
  external pressure =       -2.17 kB  Pullay stress =        0.00 kB
 VOLUME and BASIS-vectors are now :
 -----------------------------------------------------------------------------
  energy-cutoff  :      600.00
  volume of cell :       70.90
      direct lattice vectors                 reciprocal lattice vectors
    -2.607309562  2.607309562  2.607309562    -0.000000000  0.191768560  0.191768560
     2.607309562 -2.607309562  2.607309562     0.191768560  0.000000000  0.191768560
     2.607309562  2.607309562 -2.607309562     0.191768560  0.191768560  0.000000000
  length of vectors
     4.515992632  4.515992632  4.515992632     0.271201698  0.271201698  0.271201698

VASP's OUTCAR for SiSe2 (P2_1/c), relaxed in r2SCAN+D3(BJ)
  FREE ENERGIE OF THE ION-ELECTRON SYSTEM (eV)
  ---------------------------------------------------
  free  energy   TOTEN  =      -157.45484408 eV
  energy  without entropy=     -157.45484408  energy(sigma->0) =     -157.45484408
 Edisp (eV)   -1.64595
  in kB       0.14908    -0.32351     0.20360     0.00000     0.00000     0.06344
  external pressure =        0.01 kB  Pullay stress =        0.00 kB
 VOLUME and BASIS-vectors are now :
 -----------------------------------------------------------------------------
  energy-cutoff  :      600.00
  volume of cell :      319.39
      direct lattice vectors                 reciprocal lattice vectors
    -1.378804608  0.000000000  5.994594387    -0.000508331  0.000000000  0.166700038
     6.447475536  0.000000000  0.019660760     0.154990757  0.000000000  0.035649112
     0.000000000  8.257824323  0.000000000     0.000000000  0.121097272  0.000000000
  length of vectors
     6.151118923  6.447505512  8.257824323     0.166700813  0.159037712  0.121097272

VASP's OUTCAR for SiSe2 (P2_1/c), relaxed in r2SCAN+D4
  FREE ENERGIE OF THE ION-ELECTRON SYSTEM (eV)
  ---------------------------------------------------
  free  energy   TOTEN  =      -157.19972084 eV
  energy  without entropy=     -157.19972084  energy(sigma->0) =     -157.19972084
  Edisp (eV):   -1.37251
  in kB       0.10057    -0.36064     0.16725     0.00000     0.00000     0.06275
  external pressure =       -0.03 kB  Pullay stress =        0.00 kB
 VOLUME and BASIS-vectors are now :
 -----------------------------------------------------------------------------
  energy-cutoff  :      600.00
  volume of cell :      323.44
      direct lattice vectors                 reciprocal lattice vectors
    -1.378915528  0.000000000  6.003649101    -0.000721575  0.000000000  0.166399633
     6.484190086 -0.000000000  0.028118013     0.154067817 -0.000000000  0.035386229
     0.000000000  8.300355413  0.000000000     0.000000000  0.120476769  0.000000000
  length of vectors
     6.159968390  6.484251052  8.300355413     0.166401198  0.158079339  0.120476769

VASP's OUTCAR for SiSe2 (P2_1/c), relaxed in r2SCAN+rVV10
  FREE ENERGIE OF THE ION-ELECTRON SYSTEM (eV)
  ---------------------------------------------------
  free  energy   TOTEN  =      -154.15843061 eV
  energy  without entropy=     -154.15843061  energy(sigma->0) =     -154.15843061
  in kB       0.01276    -0.36266     0.42884     0.00000     0.00000     0.16521
  external pressure =        0.03 kB  Pullay stress =        0.00 kB
 VOLUME and BASIS-vectors are now :
 -----------------------------------------------------------------------------
  energy-cutoff  :      600.00
  volume of cell :      320.03
      direct lattice vectors                 reciprocal lattice vectors
    -1.447657249  0.000000000  5.982355833    -0.001323151 -0.000000000  0.166838042
     6.461707915 -0.000000000  0.051246180     0.154461412  0.000000000  0.037377781
    -0.000000000  8.263002101  0.000000000     0.000000000  0.121021390  0.000000000
  length of vectors
     6.155021756  6.461911122  8.263002101     0.166843288  0.158919560  0.121021390

VASP's OUTCAR for Fe2SiSe4, relaxed in r2SCAN+D3(BJ)
  FREE ENERGIE OF THE ION-ELECTRON SYSTEM (eV)
  ---------------------------------------------------
  free  energy   TOTEN  =      -404.45114338 eV
  energy  without entropy=     -404.45114338  energy(sigma->0) =     -404.45114338
 Edisp (eV)   -4.96570
  in kB      -8.98722   -13.57929    -5.71008     0.00000    -0.00000     0.00000
  external pressure =       -9.43 kB  Pullay stress =        0.00 kB
 VOLUME and BASIS-vectors are now :
 -----------------------------------------------------------------------------
  energy-cutoff  :      600.00
  volume of cell :      591.84
      direct lattice vectors                 reciprocal lattice vectors
     0.000000000  0.000000000 -6.059658222    -0.000000000 -0.000000000 -0.165025809
     0.000000000 -7.539107373  0.000000000    -0.000000000 -0.132641698 -0.000000000
   -12.955043565  0.000000000  0.000000000    -0.077190014 -0.000000000 -0.000000000
  length of vectors
     6.059658222  7.539107373 12.955043565     0.165025809  0.132641698  0.077190014

VASP's OUTCAR for Fe2SiSe4, relaxed in r2SCAN+D4
  FREE ENERGIE OF THE ION-ELECTRON SYSTEM (eV)
  ---------------------------------------------------
  free  energy   TOTEN  =      -403.44472403 eV
  energy  without entropy=     -403.44472403  energy(sigma->0) =     -403.44472403
  Edisp (eV):   -3.93969
  in kB      -8.41805   -11.85344    -4.37636     0.00000     0.00000     0.00000
  external pressure =       -8.22 kB  Pullay stress =        0.00 kB
 VOLUME and BASIS-vectors are now :
 -----------------------------------------------------------------------------
  energy-cutoff  :      600.00
  volume of cell :      594.54
      direct lattice vectors                 reciprocal lattice vectors
     0.000000000  0.000000000 -6.066406198    -0.000000000 -0.000000000 -0.164842242
     0.000000000 -7.548945235  0.000000000    -0.000000000 -0.132468838 -0.000000000
   -12.982586573  0.000000000  0.000000000    -0.077026253 -0.000000000 -0.000000000
  length of vectors
     6.066406198  7.548945235 12.982586573     0.164842242  0.132468838  0.077026253

VASP's OUTCAR for Fe2SiSe4, relaxed in r2SCAN+rVV10
  FREE ENERGIE OF THE ION-ELECTRON SYSTEM (eV)
  ---------------------------------------------------
  free  energy   TOTEN  =      -393.22756468 eV
  energy  without entropy=     -393.22756468  energy(sigma->0) =     -393.22756468
  in kB      -8.11663   -12.74619    -5.00346     0.00000    -0.00000     0.00000
  external pressure =       -8.62 kB  Pullay stress =        0.00 kB
 VOLUME and BASIS-vectors are now :
 -----------------------------------------------------------------------------
  energy-cutoff  :      600.00
  volume of cell :      595.30
      direct lattice vectors                 reciprocal lattice vectors
     0.000000000  0.000000000 -6.072095441    -0.000000000 -0.000000000 -0.164687793
     0.000000000 -7.554554026  0.000000000    -0.000000000 -0.132370488 -0.000000000
   -12.977380132  0.000000000  0.000000000    -0.077057156 -0.000000000 -0.000000000
  length of vectors
     6.072095441  7.554554026 12.977380132     0.164687793  0.132370488  0.077057156

VASP's OUTCAR for SiF4 gas, relaxed in r2SCAN+D3(BJ)
  FREE ENERGIE OF THE ION-ELECTRON SYSTEM (eV)
  ---------------------------------------------------
  free  energy   TOTEN  =       -37.83257512 eV
  energy  without entropy=      -37.83257512  energy(sigma->0) =      -37.83257512
 Edisp (eV)   -0.01628
  in kB      -0.05205    -0.03595    -0.05852     0.00141    -0.00009     0.00190
  external pressure =       -0.05 kB  Pullay stress =        0.00 kB
 VOLUME and BASIS-vectors are now :
 -----------------------------------------------------------------------------
  energy-cutoff  :      600.00
  volume of cell :     2550.85
      direct lattice vectors                 reciprocal lattice vectors
    13.446910000  0.000000000 -0.000000000     0.074366527 -0.000000000 -0.000000000
     0.000000000 13.725350000  0.000000000    -0.000000000  0.072857887 -0.000000000
     0.000000000  0.000000000 13.820970000     0.000000000 -0.000000000  0.072353822
  length of vectors
    13.446910000 13.725350000 13.820970000     0.074366527  0.072857887  0.072353822

VASP's OUTCAR for SiF4 gas, relaxed in r2SCAN+D4
  FREE ENERGIE OF THE ION-ELECTRON SYSTEM (eV)
  ---------------------------------------------------
  free  energy   TOTEN  =       -37.83595887 eV
  energy  without entropy=      -37.83595887  energy(sigma->0) =      -37.83595887
  Edisp (eV):   -0.01967
  in kB      -0.05214    -0.03602    -0.05862     0.00141    -0.00008     0.00191
  external pressure =       -0.05 kB  Pullay stress =        0.00 kB
 VOLUME and BASIS-vectors are now :
 -----------------------------------------------------------------------------
  energy-cutoff  :      600.00
  volume of cell :     2550.85
      direct lattice vectors                 reciprocal lattice vectors
    13.446910000  0.000000000 -0.000000000     0.074366527 -0.000000000 -0.000000000
     0.000000000 13.725350000  0.000000000    -0.000000000  0.072857887 -0.000000000
     0.000000000  0.000000000 13.820970000     0.000000000 -0.000000000  0.072353822
  length of vectors
    13.446910000 13.725350000 13.820970000     0.074366527  0.072857887  0.072353822

VASP's OUTCAR for SiF4 gas, relaxed in r2SCAN+rVV10
  FREE ENERGIE OF THE ION-ELECTRON SYSTEM (eV)
  ---------------------------------------------------
  free  energy   TOTEN  =       -36.42355736 eV
  energy  without entropy=      -36.42355736  energy(sigma->0) =      -36.42355736
  in kB      -0.07640    -0.05734    -0.08071    -0.00002    -0.00084     0.00224
  external pressure =       -0.07 kB  Pullay stress =        0.00 kB
 VOLUME and BASIS-vectors are now :
 -----------------------------------------------------------------------------
  energy-cutoff  :      600.00
  volume of cell :     2550.85
      direct lattice vectors                 reciprocal lattice vectors
    13.446910000  0.000000000  0.000000000     0.074366527 -0.000000000 -0.000000000
     0.000000000 13.725350000  0.000000000    -0.000000000  0.072857887 -0.000000000
     0.000000000  0.000000000 13.820970000    -0.000000000 -0.000000000  0.072353822
  length of vectors
    13.446910000 13.725350000 13.820970000     0.074366527  0.072857887  0.072353822

VASP's OUTCAR for SiSe2 (Ibam), relaxed in r2SCAN+D3(BJ)
  FREE ENERGIE OF THE ION-ELECTRON SYSTEM (eV)
  ---------------------------------------------------
  free  energy   TOTEN  =       -78.64417016 eV
  energy  without entropy=      -78.64417016  energy(sigma->0) =      -78.64417016
 Edisp (eV)   -0.77719
  in kB       0.06158     0.01153     0.15704     0.00000     0.00000     0.00000
  external pressure =        0.08 kB  Pullay stress =        0.00 kB
 VOLUME and BASIS-vectors are now :
 -----------------------------------------------------------------------------
  energy-cutoff  :      600.00
  volume of cell :      168.03
      direct lattice vectors                 reciprocal lattice vectors
     0.000000000  0.000000000  5.837012436    -0.000000000 -0.103377000  0.171320519
     5.951663692 -0.000000000  0.000000000     0.168020246  0.103377000  0.000000000
    -2.975831846  4.836665774  2.918506218     0.000000000  0.206754001  0.000000000
  length of vectors
     5.837012436  5.951663692  6.384871927     0.200093789  0.197275461  0.206754001

VASP's OUTCAR for SiSe2 (Ibam), relaxed in r2SCAN+D4
  FREE ENERGIE OF THE ION-ELECTRON SYSTEM (eV)
  ---------------------------------------------------
  free  energy   TOTEN  =       -78.52733164 eV
  energy  without entropy=      -78.52733164  energy(sigma->0) =      -78.52733164
  Edisp (eV):   -0.64884
  in kB      -0.06652    -0.08169     0.14142     0.00000     0.00000     0.00000
  external pressure =       -0.00 kB  Pullay stress =        0.00 kB
 VOLUME and BASIS-vectors are now :
 -----------------------------------------------------------------------------
  energy-cutoff  :      600.00
  volume of cell :      170.67
      direct lattice vectors                 reciprocal lattice vectors
    -0.000000000 -0.000000000  5.844839919    -0.000000000 -0.102684167  0.171091084
     5.996801840 -0.000000000 -0.000000000     0.166755552  0.102684167  0.000000000
    -2.998400920  4.869299860  2.922419960     0.000000000  0.205368334  0.000000000
  length of vectors
     5.844839919  5.996801840  6.421917753     0.199539964  0.195835268  0.205368334

VASP's OUTCAR for SiSe2 (Ibam), relaxed in r2SCAN+rVV10
  FREE ENERGIE OF THE ION-ELECTRON SYSTEM (eV)
  ---------------------------------------------------
  free  energy   TOTEN  =       -76.99293037 eV
  energy  without entropy=      -76.99293037  energy(sigma->0) =      -76.99293037
  in kB      -0.69191    -0.37904     0.04043     0.00000     0.00000     0.00000
  external pressure =       -0.34 kB  Pullay stress =        0.00 kB
 VOLUME and BASIS-vectors are now :
 -----------------------------------------------------------------------------
  energy-cutoff  :      600.00
  volume of cell :      168.27
      direct lattice vectors                 reciprocal lattice vectors
    -0.000000000 -0.000000000  5.845844373     0.000000000 -0.103855488  0.171061687
     5.978908064  0.000000000 -0.000000000     0.167254621  0.103855488  0.000000000
    -2.989454032  4.814382064  2.922922187    -0.000000000  0.207710977  0.000000000
  length of vectors
     5.845844373  5.978908064  6.376408407     0.200120122  0.196875774  0.207710977
